# Searches of neighbouring compositions: NaZn2AsSe

DFT here is VASP in r²SCAN+rVV10. “The potential” is a learned interatomic potential.

Na2Zn5As2Se3, as DFT relaxed it:
R3m; a 4.072, b 4.072, c 53.487, α 90.0, β 90.0, γ 120.0
Na 3a 0.000 0.000 0.132
Na 3a 0.667 0.333 0.329
Zn 3a 0.000 0.000 0.288
Zn 3a 0.333 0.667 0.244
Zn 3a 0.333 0.667 0.078
Zn 3a 0.667 0.333 0.039
Zn 3a 0.667 0.333 0.183
As 3a 0.333 0.667 0.032
As 3a 0.333 0.667 0.291
Se 3a 0.333 0.667 0.167
Se 3a 0.667 0.333 0.096
Se 3a 0.667 0.333 0.229
Na has 6 As/Se at 3.00–3.12 Å; Zn has 3 or 4 As/Se at 2.36–2.55 Å.

The relaxation of Na2Zn5As2Se3 on the coarser k-mesh, printed by the script:
step   energy/eV  volume/Å³  force/(eV/Å)  pressure/GPa  cycles
   1  -128.45043    259.011        0.1015        -0.516      12
   2  -128.45041    253.861        0.1141         0.397      15
   3   -128.4562    256.214        0.0333         0.107      13
   4  -128.45628    256.074        0.0186          0.11      16

VASP's OSZICAR for Na2Zn5As2Se3, on the final 7×7×2 k-mesh:
       N       E                     dE             d eps       ncg     rms          rms(c)
DAV:   1    -0.128613828255E+03   -0.12861E+03   -0.27684E+00  7504   0.210E+01    0.176E+00
DAV:   2    -0.128537354373E+03    0.76474E-01   -0.43814E-01  7472   0.176E+01    0.746E-01
DAV:   3    -0.128532228048E+03    0.51263E-02   -0.99238E-02  7936   0.671E+00    0.248E-01
DAV:   4    -0.128533124260E+03   -0.89621E-03   -0.28481E-02  7928   0.459E+00    0.119E-01
DAV:   5    -0.128533188571E+03   -0.64311E-04   -0.37628E-03  8624   0.118E+00    0.756E-02
DAV:   6    -0.128532920767E+03    0.26780E-03   -0.76859E-04  7840   0.508E-01    0.292E-02
DAV:   7    -0.128532790302E+03    0.13047E-03   -0.19948E-04  7296   0.356E-01    0.959E-03
DAV:   8    -0.128532759610E+03    0.30692E-04   -0.26788E-05  6176   0.123E-01    0.488E-03
DAV:   9    -0.128532749552E+03    0.10058E-04   -0.43045E-06  3736   0.422E-02    0.204E-03
DAV:  10    -0.128532742931E+03    0.66212E-05   -0.18518E-06  3424   0.332E-02    0.792E-04
DAV:  11    -0.128532741392E+03    0.15383E-05   -0.14427E-06  3328   0.224E-02 
   1 F= -.12853274E+03 E0= -.12853274E+03  d E =-.274111E-16

NaZn3AsSe2, as DFT relaxed it:
R3m; a 4.066, b 4.066, c 63.231, α 90.0, β 90.0, γ 120.0
Na 3a 0.000 0.000 0.299
Na 3a 0.333 0.667 0.080
Zn 3a 0.000 0.000 0.115
Zn 3a 0.667 0.333 0.152
Zn 3a 0.333 0.667 0.255
Zn 3a 0.000 0.000 0.204
Zn 3a 0.000 0.000 0.011
Zn 3a 0.667 0.333 0.044
As 3a 0.667 0.333 0.112
As 3a 0.000 0.000 0.050
Se 3a 0.667 0.333 0.269
Se 3a 0.000 0.000 0.166
Se 3a 0.333 0.667 0.216
Se 3a 0.333 0.667 0.329
Na has 6 As/Se at 3.01–3.09 Å; Zn has 3 or 4 As/Se at 2.36–2.55 Å.

The relaxation of NaZn3AsSe2 on the coarser k-mesh, printed by the script:
step   energy/eV  volume/Å³  force/(eV/Å)  pressure/GPa  cycles
   1  -152.72893     304.33        0.1005        -0.384      10
   2   -152.7255    298.281        0.1117         0.555      15
   3  -152.73427    301.774        0.0146         0.108      15

VASP's OSZICAR for NaZn3AsSe2, on the final 7×7×1 k-mesh:
       N       E                     dE             d eps       ncg     rms          rms(c)
DAV:   1    -0.152903763170E+03   -0.15290E+03   -0.30904E+00  4336   0.169E+01    0.189E+00
DAV:   2    -0.152818549655E+03    0.85214E-01   -0.53201E-01  4288   0.154E+01    0.746E-01
DAV:   3    -0.152813660433E+03    0.48892E-02   -0.93472E-02  4624   0.857E+00    0.305E-01
DAV:   4    -0.152813665346E+03   -0.49135E-05   -0.24830E-02  4856   0.452E+00    0.132E-01
DAV:   5    -0.152813908379E+03   -0.24303E-03   -0.45932E-03  4376   0.942E-01    0.768E-02
DAV:   6    -0.152813658031E+03    0.25035E-03   -0.92119E-04  4312   0.651E-01    0.328E-02
DAV:   7    -0.152813505266E+03    0.15276E-03   -0.19234E-04  3960   0.405E-01    0.146E-02
DAV:   8    -0.152813463994E+03    0.41272E-04   -0.60873E-05  3720   0.170E-01    0.663E-03
DAV:   9    -0.152813441249E+03    0.22745E-04   -0.77919E-06  2600   0.691E-02    0.238E-03
DAV:  10    -0.152813438323E+03    0.29258E-05   -0.25183E-06  2064   0.456E-02 
   1 F= -.15281344E+03 E0= -.15281344E+03  d E =-.401107E-14

Na4Zn5As2Se4, as DFT relaxed it:
R3; a 7.207, b 7.207, c 21.494, α 90.0, β 90.0, γ 120.0
Na 9b 0.003 0.666 0.665
Na 3a 0.667 0.333 0.451
Zn 9b 0.323 0.990 0.548
Zn 3a 0.000 0.000 0.463
Zn 3a 0.333 0.667 0.462
As 3a 0.000 0.000 0.579
As 3a 0.333 0.667 0.579
Se 9b 0.303 0.970 0.419
Se 3a 0.667 0.333 0.578
Na has 4 or 6 As/Se at 2.71–3.13 Å; Zn has 4 As/Se at 2.45–2.78 Å.

The relaxation of Na4Zn5As2Se4 on the coarser k-mesh, printed by the script:
step   energy/eV  volume/Å³  force/(eV/Å)  pressure/GPa  cycles
   1  -153.08211    325.816        0.0787        -0.444      13
   2  -153.08323    319.338        0.0882         0.399      12
   3  -153.08905    322.329        0.0049         0.059      13

VASP's OSZICAR for Na4Zn5As2Se4, on the final 4×4×3 k-mesh:
       N       E                     dE             d eps       ncg     rms          rms(c)
DAV:   1    -0.153185277993E+03   -0.15319E+03   -0.33699E+00  5360   0.142E+01    0.176E+00
DAV:   2    -0.153113019272E+03    0.72259E-01   -0.43954E-01  5912   0.117E+01    0.669E-01
DAV:   3    -0.153106317584E+03    0.67017E-02   -0.51973E-02  6464   0.536E+00    0.267E-01
DAV:   4    -0.153106461041E+03   -0.14346E-03   -0.15280E-02  7000   0.254E+00    0.125E-01
DAV:   5    -0.153106274591E+03    0.18645E-03   -0.20019E-03  5760   0.763E-01    0.728E-02
DAV:   6    -0.153105741854E+03    0.53274E-03   -0.65917E-04  6144   0.611E-01    0.191E-02
DAV:   7    -0.153105644905E+03    0.96949E-04   -0.87983E-05  5728   0.322E-01    0.113E-02
DAV:   8    -0.153105605129E+03    0.39775E-04   -0.20592E-05  4064   0.164E-01    0.326E-03
DAV:   9    -0.153105591282E+03    0.13847E-04   -0.67040E-06  2792   0.804E-02    0.164E-03
DAV:  10    -0.153105587440E+03    0.38421E-05   -0.44140E-06  2728   0.353E-02 
   1 F= -.15310559E+03 E0= -.15310559E+03  d E =-.605299E-31

Na2Zn3As2Se, as DFT relaxed it:
P-3m1; a 4.116, b 4.116, c 23.010, α 90.0, β 90.0, γ 120.0
Na 1a 0.000 0.000 0.000
Na 1b 0.000 0.000 0.500
Na 2c 0.000 0.000 0.186
Zn 2d 0.333 0.667 0.400
Zn 2d 0.667 0.333 0.907
Zn 2d 0.667 0.333 0.309
As 2d 0.333 0.667 0.584
As 2d 0.667 0.333 0.093
Se 2d 0.333 0.667 0.267
Na has 6 As/Se at 3.02–3.20 Å; Zn has 3 or 4 As/Se at 2.38–2.56 Å.

The relaxation of Na2Zn3As2Se on the coarser k-mesh, printed by the script:
step   energy/eV  volume/Å³  force/(eV/Å)  pressure/GPa  cycles
   1  -159.45622    342.467        0.1113        -0.678      12
   2  -159.46212    335.649        0.1241         0.049      14
   3  -159.46883    337.553        0.0161         0.101      13

VASP's OSZICAR for Na2Zn3As2Se, on the final 7×7×1 k-mesh:
       N       E                     dE             d eps       ncg     rms          rms(c)
DAV:   1    -0.159669053177E+03   -0.15967E+03   -0.35155E+00  2424   0.181E+01    0.177E+00
DAV:   2    -0.159601569847E+03    0.67483E-01   -0.49992E-01  2464   0.117E+01    0.828E-01
DAV:   3    -0.159590741758E+03    0.10828E-01   -0.10014E-01  2632   0.388E+00    0.249E-01
DAV:   4    -0.159591795240E+03   -0.10535E-02   -0.24559E-02  2904   0.186E+00    0.141E-01
DAV:   5    -0.159591419635E+03    0.37561E-03   -0.16511E-03  2744   0.534E-01    0.919E-02
DAV:   6    -0.159590784409E+03    0.63523E-03   -0.69583E-04  2696   0.394E-01    0.252E-02
DAV:   7    -0.159590618563E+03    0.16585E-03   -0.15891E-04  2504   0.249E-01    0.113E-02
DAV:   8    -0.159590583722E+03    0.34841E-04   -0.27912E-05  2128   0.691E-02    0.633E-03
DAV:   9    -0.159590559542E+03    0.24180E-04   -0.61457E-06  1352   0.606E-02    0.234E-03
DAV:  10    -0.159590553319E+03    0.62229E-05   -0.24079E-06  1176   0.201E-02    0.812E-04
DAV:  11    -0.159590550941E+03    0.23775E-05   -0.14710E-06  1120   0.164E-02 
   1 F= -.15959055E+03 E0= -.15959055E+03  d E =-.507921E-27

NaZnAs, as DFT relaxed it:
P4/nmm (origin choice 1); a 4.132, b 4.132, c 6.959, α 90.0, β 90.0, γ 90.0
Na 2c 0.000 0.500 0.649
Zn 2a 0.500 0.500 0.000
As 2c 0.500 0.000 0.781
Na has 5 As at 2.99–3.06 Å; Zn has 4 As at 2.57 Å.

The relaxation of NaZnAs on the coarser k-mesh, printed by the script:
step  energy/eV  volume/Å³  force/(eV/Å)  pressure/GPa  cycles
   1  -55.24277    120.139        0.0225        -0.356      11
   2  -55.24332    117.752        0.0184         0.599      13
   3  -55.24612    118.796        0.0126         0.108      14

VASP's OSZICAR for NaZnAs, on the final 6×6×4 k-mesh:
       N       E                     dE             d eps       ncg     rms          rms(c)
DAV:   1    -0.554187079235E+02   -0.55419E+02   -0.18649E+00  4016   0.186E+01    0.152E+00
DAV:   2    -0.553659334357E+02    0.52774E-01   -0.37679E-01  3992   0.156E+01    0.470E-01
DAV:   3    -0.553654176043E+02    0.51583E-03   -0.21990E-02  4552   0.339E+00    0.247E-01
DAV:   4    -0.553647422440E+02    0.67536E-03   -0.49799E-03  3848   0.659E-01    0.753E-02
DAV:   5    -0.553645667202E+02    0.17552E-03   -0.56799E-04  4128   0.345E-01    0.395E-02
DAV:   6    -0.553643322234E+02    0.23450E-03   -0.87656E-05  4464   0.101E-01    0.132E-02
DAV:   7    -0.553642718846E+02    0.60339E-04   -0.11179E-05  3696   0.392E-02    0.454E-03
DAV:   8    -0.553642503615E+02    0.21523E-04   -0.89944E-07  2320   0.149E-02    0.101E-03
DAV:   9    -0.553642460849E+02    0.42766E-05   -0.54861E-07  2112   0.133E-02    0.484E-04
DAV:  10    -0.553642448341E+02    0.12507E-05   -0.33343E-07  2056   0.131E-02 
   1 F= -.55364245E+02 E0= -.55364245E+02  d E =-.104375E-25

Na6ZnSe4, as DFT relaxed it:
P63mc; a 9.242, b 9.242, c 7.050, α 90.0, β 90.0, γ 120.0
Na 6c 0.851 0.703 0.542
Na 6c 0.473 0.946 0.365
Zn 2b 0.667 0.333 0.246
Se 2b 0.667 0.333 0.598
Se 6c 0.813 0.627 0.138
Na has 4 or 5 Se at 2.82–3.23 Å; Zn has 4 Se at 2.47–2.48 Å.

The relaxation of Na6ZnSe4 on the coarser k-mesh, printed by the script:
step   energy/eV  volume/Å³  force/(eV/Å)  pressure/GPa  cycles
   1  -196.17528    536.176        0.0334         -0.68      12
   2  -196.20674    525.521        0.0316        -0.122      10
   3  -196.21022    521.489         0.005         0.094      11

VASP's OSZICAR for Na6ZnSe4, on the final 4×3×3 k-mesh:
       N       E                     dE             d eps       ncg     rms          rms(c)
DAV:   1    -0.196353721220E+03   -0.19635E+03   -0.39174E+00  2640   0.121E+01    0.172E+00
DAV:   2    -0.196264168238E+03    0.89553E-01   -0.55104E-01  2730   0.979E+00    0.625E-01
DAV:   3    -0.196247789889E+03    0.16378E-01   -0.68812E-02  2925   0.298E+00    0.258E-01
DAV:   4    -0.196245582474E+03    0.22074E-02   -0.17799E-02  2715   0.779E-01    0.123E-01
DAV:   5    -0.196244380138E+03    0.12023E-02   -0.19493E-03  2820   0.333E-01    0.559E-02
DAV:   6    -0.196242835189E+03    0.15449E-02   -0.62769E-04  2775   0.179E-01    0.166E-02
DAV:   7    -0.196242924895E+03   -0.89707E-04   -0.74407E-05  2580   0.861E-02    0.753E-03
DAV:   8    -0.196242902959E+03    0.21936E-04   -0.76408E-06  1545   0.187E-02    0.345E-03
DAV:   9    -0.196242915605E+03   -0.12646E-04   -0.58478E-06  1590   0.152E-02    0.162E-03
DAV:  10    -0.196242927193E+03   -0.11588E-04   -0.16862E-06  1320   0.158E-02    0.904E-04
DAV:  11    -0.196242917401E+03    0.97916E-05   -0.58117E-07  1305   0.115E-02    0.258E-04
DAV:  12    -0.196242917357E+03    0.44221E-07   -0.28900E-07  1305   0.593E-03 
   1 F= -.19624292E+03 E0= -.19624292E+03  d E =-.711449E-23

Na4ZnAs2, as DFT relaxed it:
R-3m; a 5.043, b 5.043, c 24.953, α 90.0, β 90.0, γ 120.0
Na 6c 0.333 0.667 0.271
Na 6c 0.667 0.333 0.125
Zn 3a 0.000 0.000 0.000
As 6c 0.667 0.333 0.242
Na has 3 or 4 As at 2.93–3.03 Å; Zn has 2 As at 2.28 Å.

The relaxation of Na4ZnAs2 on the coarser k-mesh, printed by the script:
step  energy/eV  volume/Å³  force/(eV/Å)  pressure/GPa  cycles
   1  -53.92162    185.165         0.063        -0.157      13
   2  -53.92324    181.486        0.0573         0.336      10
   3  -53.92763    183.231        0.0215         0.026      12
   4  -53.92814    183.215        0.0055         0.048      12

VASP's OSZICAR for Na4ZnAs2, on the final 6×6×3 k-mesh:
       N       E                     dE             d eps       ncg     rms          rms(c)
DAV:   1    -0.539894102544E+02   -0.53989E+02   -0.19976E+00  3336   0.141E+01    0.136E+00
DAV:   2    -0.539449016936E+02    0.44509E-01   -0.26599E-01  3528   0.907E+00    0.514E-01
DAV:   3    -0.539409166971E+02    0.39850E-02   -0.26451E-02  3784   0.260E+00    0.234E-01
DAV:   4    -0.539400808772E+02    0.83582E-03   -0.38620E-03  3504   0.760E-01    0.889E-02
DAV:   5    -0.539395806087E+02    0.50027E-03   -0.38653E-04  3680   0.201E-01    0.341E-02
DAV:   6    -0.539392165346E+02    0.36407E-03   -0.88621E-05  3240   0.805E-02    0.110E-02
DAV:   7    -0.539391397007E+02    0.76834E-04   -0.11508E-05  3168   0.376E-02    0.323E-03
DAV:   8    -0.539391085738E+02    0.31127E-04   -0.12135E-06  1960   0.112E-02    0.117E-03
DAV:   9    -0.539391029553E+02    0.56185E-05   -0.48240E-07  1608   0.103E-02    0.607E-04
DAV:  10    -0.539391022661E+02    0.68913E-06   -0.17343E-07  1544   0.763E-03 
   1 F= -.53939102E+02 E0= -.53939102E+02  d E =-.225226E-18

The lowest states of the two searches for NaZnAs, in the potential:
group    atoms  Å³/atom  meV/atom
P4/nmm       6    20.12       0.0
P4/nmm       6    20.11       0.0
Pnma        12    19.18       6.5
Pnma        12    19.18       6.5
Pnma        24    19.59      13.7
Pnma        24    19.59      13.7
P21/m       18    19.44      14.4
P63/mmc      6    21.46      21.7
P63/mmc      6    21.45      21.7
Cm          15    21.68      29.9
P63mc       24    19.07      32.3
Pbcn        24    19.35      34.3

The lowest of them:
P4/nmm (origin choice 1); a 4.149, b 4.149, c 7.012, α 90.0, β 90.0, γ 90.0
Na 2c 0.500 0.000 0.353
Zn 2a 0.000 0.000 0.000
As 2c 0.500 0.000 0.782
Na has 5 As at 3.01–3.08 Å; Zn has 4 As at 2.58 Å.

The lowest states of the two searches for Na3Zn5As3Se2, in the potential:
group  atoms  Å³/atom  meV/atom
P1        26    20.94       0.0
P-1       26    20.94       0.6
P1        26    21.01       0.8
P1        26    20.97       0.8
P1        26    20.76       1.6
P1        26    20.97       1.6
Cm        13    21.30      13.4
P1        26    21.30      18.6
Cm        13    21.03      24.5
P1        13    20.60      24.9
P1        26    21.28      28.0
P1        13    20.97      28.1

The lowest of them:
P1; a 7.172, b 7.292, c 10.988, α 89.8, β 71.3, γ 89.8
Na 0.519 0.250 0.171
Na 0.127 0.249 0.984
Na 0.323 0.248 0.571
Na 0.720 0.739 0.783
Na 0.743 0.246 0.768
Na 0.921 0.247 0.379
Zn 0.388 0.958 0.776
Zn 0.797 0.949 0.983
Zn 0.240 0.601 0.376
Zn 0.098 0.626 0.767
Zn 0.003 0.881 0.565
Zn 0.665 0.618 0.560
Zn 0.439 0.617 0.998
Zn 0.597 0.891 0.373
Zn 0.865 0.636 0.165
Zn 0.186 0.867 0.172
As 0.660 0.971 0.573
As 0.458 0.969 0.979
As 0.993 0.516 0.578
As 0.058 0.973 0.773
As 0.177 0.505 0.181
As 0.859 0.985 0.182
Se 0.794 0.502 0.974
Se 0.265 0.982 0.369
Se 0.406 0.490 0.775
Se 0.586 0.514 0.368
Na has 6 As/Se at 2.89–3.26 Å; Zn has 3 or 4 As/Se at 2.39–2.79 Å.

The lowest states of the two searches for Na2Zn5As2Se3, in the potential:
group  atoms  Å³/atom  meV/atom
R3m       12    21.59       0.0
R3m       12    21.61       0.2
Cm        24    21.60       0.2
R3m       12    21.62       0.4
Cm        24    21.62       2.7
P3m1      24    21.71       6.9
Cm        24    21.86      23.6
Cm        24    21.87      24.3
Cm        24    22.01      32.7
Cm        24    22.18      40.9
P1        24    22.16      41.0
P1        24    21.48      43.0

The lowest of them:
R3m; a 4.086, b 4.086, c 53.730, α 90.0, β 90.0, γ 120.0
Na 3a 0.667 0.333 0.465
Na 3a 0.333 0.667 0.663
Zn 3a 0.667 0.333 0.622
Zn 3a 0.000 0.000 0.577
Zn 3a 0.000 0.000 0.411
Zn 3a 0.000 0.000 0.706
Zn 3a 0.333 0.667 0.517
As 3a 0.667 0.333 0.698
As 3a 0.000 0.000 0.624
Se 3a 0.000 0.000 0.500
Se 3a 0.333 0.667 0.429
Se 3a 0.333 0.667 0.562
Na has 6 As/Se at 3.02–3.13 Å; Zn has 3 or 4 As/Se at 2.36–2.55 Å.

The lowest states of the two searches for Na2Zn7As4Se2, in the potential:
group  atoms  Å³/atom  meV/atom
P1        30    20.78       0.0
P1        30    20.78       0.3
P1        30    20.77       2.8
Cc        30    20.93       3.1
Cm        30    20.79       5.1
P1        30    20.79       5.2
P1        15    21.04      14.0
P1        30    21.00      14.7
P1        15    21.14      15.3
Pmc21     30    21.13      15.6
P1        15    20.80      16.3
P1        30    21.11      16.7

The lowest of them:
P1; a 7.130, b 8.233, c 11.620, α 110.6, β 101.6, γ 90.1
Na 0.252 0.756 0.753
Na 0.743 0.502 0.746
Na 0.245 0.249 0.748
Na 0.746 0.002 0.752
Zn 0.442 0.046 0.333
Zn 0.322 0.868 0.488
Zn 0.543 0.692 0.167
Zn 0.651 0.876 0.999
Zn 0.825 0.107 0.496
Zn 0.165 0.613 0.989
Zn 0.070 0.959 0.183
Zn 0.937 0.287 0.326
Zn 0.349 0.378 0.493
Zn 0.564 0.218 0.169
Zn 0.650 0.362 0.971
Zn 0.811 0.638 0.483
Zn 0.166 0.139 0.996
Zn 0.034 0.475 0.164
As 0.518 0.159 0.568
As 0.474 0.594 0.929
As 0.251 0.746 0.253
As 0.752 0.993 0.253
As 0.969 0.342 0.926
As 0.472 0.090 0.931
As 0.247 0.260 0.250
As 0.748 0.505 0.256
Se 0.025 0.910 0.578
Se 0.975 0.848 0.938
Se 0.522 0.669 0.576
Se 0.020 0.411 0.564
Na has 6 As/Se at 2.98–3.14 Å; Zn has 3 or 4 As/Se at 2.42–2.81 Å.

The lowest states of the two searches for Na4Zn5As2Se4, in the potential:
group  atoms  Å³/atom  meV/atom
R3        15    21.72       0.0
R3        15    21.72       0.0
P1        30    21.71       0.2
Cm        15    21.77       4.8
P1        30    21.85       8.8
R3        30    21.81       9.2
P1        30    21.80      12.6
P1        30    21.88      12.6
P1        30    21.83      14.3
R3        15    21.85      15.3
P1        30    21.73      15.7
P1        30    21.76      18.2

The lowest of them:
R3; a 7.233, b 7.233, c 21.571, α 90.0, β 90.0, γ 120.0
Na 9b 0.000 0.668 0.001
Na 3a 0.667 0.333 0.217
Zn 9b 0.324 0.991 0.118
Zn 3a 0.333 0.667 0.205
Zn 3a 0.000 0.000 0.205
As 3a 0.333 0.667 0.088
As 3a 0.000 0.000 0.088
Se 9b 0.303 0.970 0.247
Se 3a 0.667 0.333 0.089
Na has 4 or 6 As/Se at 2.71–3.15 Å; Zn has 4 As/Se at 2.46–2.79 Å.

The lowest states of the two searches for Na2Zn3As2Se, in the potential:
group  atoms  Å³/atom  meV/atom
P-3m1     16    21.40       0.0
P-6m2     16    21.41       0.4
P-6m2     16    21.41       0.4
P63mc     16    21.42       0.7
P63mc     16    21.42       0.7
Cm        32    21.36       1.3
Cm        32    21.38       4.0
P1        32    21.47       5.1
Cm        32    21.49       5.7
Cm        32    21.50       5.7
P3m1      16    21.49       6.3
Cm        32    21.56       7.2

The lowest of them:
P-3m1; a 4.135, b 4.135, c 23.132, α 90.0, β 90.0, γ 120.0
Na 1a 0.000 0.000 0.000
Na 1b 0.000 0.000 0.500
Na 2c 0.000 0.000 0.187
Zn 2d 0.333 0.667 0.400
Zn 2d 0.667 0.333 0.907
Zn 2d 0.667 0.333 0.309
As 2d 0.333 0.667 0.584
As 2d 0.667 0.333 0.093
Se 2d 0.333 0.667 0.268
Na has 6 As/Se at 3.04–3.22 Å; Zn has 3 or 4 As/Se at 2.39–2.57 Å.

The lowest states of the two searches for NaZn3AsSe2, in the potential:
group  atoms  Å³/atom  meV/atom
R3m       14    21.74       0.0
R3m       14    21.75       0.3
R3m       14    21.74       0.3
R3m       14    21.73       0.4
P3m1      14    21.73       0.5
P3m1      14    21.73       0.5
R3m       14    21.75       0.7
P3m1      28    21.74       0.8
P3m1      14    21.75       0.9
Cm        28    21.75       0.9
P3m1      14    21.76       1.1
P1        14    21.70       2.7

The lowest of them:
R3m; a 4.075, b 4.075, c 63.484, α 90.0, β 90.0, γ 120.0
Na 3a 0.000 0.000 0.299
Na 3a 0.333 0.667 0.081
Zn 3a 0.000 0.000 0.116
Zn 3a 0.667 0.333 0.152
Zn 3a 0.333 0.667 0.254
Zn 3a 0.000 0.000 0.204
Zn 3a 0.000 0.000 0.011
Zn 3a 0.667 0.333 0.044
As 3a 0.667 0.333 0.112
As 3a 0.000 0.000 0.050
Se 3a 0.667 0.333 0.268
Se 3a 0.000 0.000 0.166
Se 3a 0.333 0.667 0.216
Se 3a 0.333 0.667 0.329
Na has 6 As/Se at 3.03–3.09 Å; Zn has 3 or 4 As/Se at 2.37–2.55 Å.

The lowest states of the two searches for Na5Zn5As3Se3, in the potential:
group  atoms  Å³/atom  meV/atom
Pc        32    21.56       0.0
Cm        32    21.67       0.7
Pm        32    21.71       1.5
Pm        32    21.71       1.5
P1        32    21.10       7.1
P1        32    21.68      10.1
Cm        16    21.80      12.0
Cm        16    21.81      12.0
P1        32    21.59      12.1
P1        32    21.35      12.7
P1        32    21.59      13.3
P1        32    21.82      14.5

The lowest of them:
P1; a 7.215, b 7.559, c 12.653, α 90.0, β 90.0, γ 89.1
Na 0.468 0.236 0.833
Na 0.026 0.202 0.331
Na 0.016 0.781 0.355
Na 0.448 0.783 0.202
Na 0.483 0.224 0.158
Na 0.982 0.224 0.662
Na 0.527 0.202 0.487
Na 0.515 0.781 0.464
Na 0.948 0.783 0.617
Na 0.968 0.236 0.986
Zn 0.833 0.872 0.145
Zn 0.794 0.854 0.836
Zn 0.149 0.505 0.162
Zn 0.162 0.473 0.496
Zn 0.652 0.546 0.990
Zn 0.293 0.854 0.982
Zn 0.333 0.874 0.673
Zn 0.662 0.475 0.323
Zn 0.649 0.506 0.657
Zn 0.152 0.545 0.829
As 0.322 0.485 0.327
As 0.818 0.536 0.157
As 0.818 0.523 0.824
As 0.822 0.485 0.492
As 0.318 0.523 0.995
As 0.317 0.537 0.661
Se 0.145 0.000 0.137
Se 0.645 0.000 0.681
Se 0.632 0.980 0.992
Se 0.693 0.008 0.307
Se 0.193 0.011 0.512
Se 0.132 0.981 0.827
Na has 5 or 6 As/Se at 2.81–3.44 Å; Zn has 3 or 4 As/Se at 2.40–2.64 Å.

The lowest states of the two searches for NaZn7As3Se3, in the potential:
group  atoms  Å³/atom  meV/atom
P1        14    21.20       0.0
P1        14    21.20       0.0
P1        14    21.22       0.7
P1        14    21.22       0.7
Cm        14    21.23       1.1
P1        14    21.23       1.1
P1        14    21.23       1.4
Cm        14    21.28       2.9
Cm        14    21.28       3.2
R3m       14    21.31       3.4
R3m       14    21.31       3.4
P1        28    21.28       3.9

The lowest of them:
P1; a 4.071, b 4.071, c 20.799, α 95.6, β 90.0, γ 119.9
Na 0.680 0.325 0.463
Zn 0.951 0.844 0.251
Zn 0.059 0.082 0.598
Zn 0.502 0.950 0.910
Zn 0.777 0.519 0.753
Zn 0.306 0.578 0.341
Zn 0.584 0.107 0.146
Zn 0.164 0.436 0.047
As 0.982 0.931 0.369
As 0.264 0.478 0.197
As 0.490 0.093 0.029
Se 0.821 0.593 0.872
Se 0.098 0.160 0.716
Se 0.378 0.720 0.556
Na has 6 As/Se at 3.03–3.05 Å; Zn has 3 or 4 As/Se at 2.37–2.61 Å.
